# Tests for magnetic moments: Eu3LuMg

Eu3LuMg is treated as an alloy, with no charges.

Our DFT code, spin-polarised r²SCAN+U with U in eV of Eu 4.32 (matched to HSE06), polymorph F3 (state F3-1), seeded moments: free atoms (some lines and columns)
Crystal: 30 atoms, lattice volume = 1091.236 Å³
Starting moments: Σ|m| = 126.86 μB on 24 of 30 sites
SCF iter   1: F=-257923.970670 eV  dr2=1.56e2  M=148.319 μB ∫|m|=148.507 μB
SCF iter   2: F=-258041.808973 eV  dr2=2.95e1  M=146.286 μB ∫|m|=146.370 μB
SCF iter   9: F=-258047.663923 eV  dr2=1.42e1  M=144.396 μB ∫|m|=144.513 μB
SCF iter  16: F=-258061.737700 eV  dr2=1.58e-6  M=144.423 μB ∫|m|=144.612 μB
SCF converged after 16 iterations
Magnetization: 144.4232 μB (330.2116 up, 185.7884 down)
Absolute magnetization: 144.6322 μB (∫|ρ↑−ρ↓|, with the PAW one-centre terms)
E sigma→0 (E₀):  -258061.669056 eV

Our DFT code, spin-polarised r²SCAN+U with U in eV of Eu 4.32 (matched to HSE06), polymorph F3 (state F3-1), seeded moments: nominal charges (some lines and columns)
Crystal: 30 atoms, lattice volume = 1091.236 Å³
Starting moments: Σ|m| = 120.56 μB on 24 of 30 sites
SCF iter   1: dr2=1.45e2  M=147.625 μB ∫|m|=147.753 μB
SCF iter   2: dr2=2.57e1  M=145.690 μB ∫|m|=145.748 μB
SCF iter  36: F=-258061.728607 eV  dr2=8.28e-4  M=144.687 μB ∫|m|=144.866 μB
SCF iter  71: F=-258061.737694 eV  dr2=5.43e-6  M=144.424 μB ∫|m|=144.613 μB
SCF converged after 71 iterations
Magnetization: 144.4240 μB (330.2120 up, 185.7880 down)
Absolute magnetization: 144.6328 μB (∫|ρ↑−ρ↓|, with the PAW one-centre terms)
E sigma→0 (E₀):  -258061.669090 eV

Our DFT code, spin-polarised r²SCAN+U with U in eV of Eu 4.32 (matched to HSE06), polymorph F3 (state F3-1), seeded moments: last state (some lines and columns)
Crystal: 30 atoms, lattice volume = 1091.236 Å³
Starting moments: Σ|m| = 126.8 μB on 24 of 30 sites
SCF iter   1: dr2=1.54e2  M=148.294 μB ∫|m|=148.463 μB
SCF iter   2: dr2=2.96e1  M=146.294 μB ∫|m|=146.368 μB
SCF iter   9: dr2=2.17e0  M=144.578 μB ∫|m|=144.686 μB
SCF iter  16: F=-258061.737699 eV  dr2=7.18e-7  M=144.422 μB ∫|m|=144.611 μB
SCF converged after 16 iterations
Magnetization: 144.4222 μB (330.2111 up, 185.7889 down)
Absolute magnetization: 144.6314 μB (∫|ρ↑−ρ↓|, with the PAW one-centre terms)
E sigma→0 (E₀):  -258061.669045 eV
